# Thermal expansion and heat capacity: Na15TaVSbO15, polymorph S7

The nominal charges in Na15TaVSbO15 are Na +1, Ta +5, V +5, Sb +5 and O -2.

Thermal expansion and heat capacity of polymorph S7, from harmonic phonons in the learned potential
| At 300 K | Value | Error bar | The bar covers |
| --- | --- | --- | --- |
| Volume expansion, first order (10⁻⁶/K) | 55.0 | ±8.6 | supercell, mesh and strain; the two theories |
| Volume expansion, quasi-harmonic over volume (10⁻⁶/K) | 63.6 | ±8.6 | the two theories; the fit's range |
| Grüneisen parameter, αBV/Cv | 1.13 | ±0.18 | supercell, mesh and strain; the two theories |
| Cp (J/(K mol of atoms)) | 20.76 | ±0.12 | supercell, mesh and strain; the expansion's bar |
| Vibrational entropy (J/(K mol of atoms)) | 21.90 | ±0.03 | supercell, mesh and strain |
| Static bulk modulus (GPa) | 51.3 | ±0.2 | supercell, mesh and strain |
| Bulk modulus, quasi-harmonic over volume (GPa) | 46.3 | ±0.2 | the fit's range |
| Cp (J/(g K)) | 0.730 | ±0.004 | supercell, mesh and strain; the expansion's bar |
| Debye temperature of the hot limit, from the mean square frequency (K) | 666 | not calculated | nothing |

Linear expansion of S7 at 300 K, to first order (10⁻⁶/K)
| Run | Along a | Along b | Along c | Least principal value | Middle | Greatest |
| --- | --- | --- | --- | --- | --- | --- |
| Main | 26.9 | 17.2 | 10.7 | 10.6 | 17.2 | 27.2 |
| Repeated with other settings | 28.4 | 15.8 | 10.2 | 10.0 | 15.8 | 28.7 |

Against temperature
| T (K) | Volume expansion, first order (10⁻⁶/K) | Volume expansion, quasi-harmonic over volume (10⁻⁶/K) | Cp, first order (J/(g K)) | Bulk modulus, quasi-harmonic over volume (GPa) |
| --- | --- | --- | --- | --- |
| 100 | 26.7 | 29.8 | 0.324 | 49.4 |
| 200 | 47.3 | 52.9 | 0.602 | 47.9 |
| 300 | 55.0 | 63.6 | 0.730 | 46.3 |
| 400 | 58.4 | 70.4 | 0.796 | 44.5 |
| 600 | 61.2 | 81.4 | 0.862 | 40.9 |
| 900 | 62.5 | 99.8 | 0.907 | 35.0 |

Sources of the error bar on the first-order volume expansion of S7, added in quadrature
| Source | Arithmetic | Change (10⁻⁶/K) |
| --- | --- | --- |
| supercell, mesh and strain | 54.52 − 55.00 | −0.48 |
| the two theories | 63.58 − 55.00 | 8.58 |

Limits and warnings
No bar covers anharmonicity beyond the quasi-harmonic level or the functional's error.
For Na in S7 42% of the rms force isn't harmonic at 600 K, so that element's motion is rough from there.
No separate long-range electric term is added to the phonons, so the splitting of longitudinal from transverse optical modes is missing at Γ and rough near it.
Values above room temperature assume that the phase survives.

Wall time and hardware
The relaxation and the phonons at rest, under strain and at each volume, with their tests, in the learned potential, for S7 (33 atoms in the cell): 25 s on one H100 and 20 CPU cores, both shared with up to five other calculations.
